# Local structure and the atoms' vibrations: Fr5Hg, polymorph S5

Fr5Hg is treated as an alloy, with no charges.

Local structure and the atoms' vibrations of polymorph S5: near contacts, from PET-MAD's harmonic phonons
| Pair | Contacts in the primitive cell | Mean length (Å) | Static variance (Å²) | Thermal σ² at 20 K (Å²) | At 300 K | Range of lengths (Å) | Range of σ² at 300 K |
| --- | --- | --- | --- | --- | --- | --- | --- |
| Hg–Hg from 3.00 Å | 8 | 3.063 | 0.0009 | 0.0042 | 0.0381 | 3.003 to 3.114 | 0.0275 to 0.0491 |
| Hg–Hg from 3.33 Å | 2 | 3.330 | 0.0000 | 0.0136 | 0.1757 | 3.326 to 3.334 | 0.1740 to 0.1775 |
| Hg–Hg from 3.71 Å | 2 | 3.743 | 0.0009 | 0.0163 | 0.2162 | 3.712 to 3.773 | 0.2129 to 0.2194 |
| Fr–Hg | 48 | 3.955 | 0.0053 | 0.0054 | 0.0559 | 3.841 to 4.185 | 0.0383 to 0.0820 |
| Fr–Fr | 4 | 4.577 | 0.0017 | 0.0045 | 0.0449 | 4.528 to 4.629 | 0.0402 to 0.0482 |

The atoms' vibrations in S5, where β is the reduced partition function ratio for a nominal isotope one unit heavier than the element's mean mass
| Element | Kinetic energy at 300 K (meV) | Mean force constant (N/m) | 1000 ln β per mass unit at 300 K | At 600 K |
| --- | --- | --- | --- | --- |
| Hg | 38.88 | 16 | 0.02 | 0.00 |
| Fr | 38.93 | 26 | 0.03 | 0.01 |

Limits and warnings
The motion is harmonic, so the peaks are symmetric. These values have no error bar of their own. In a shaken cell the potential's harmonic forces are 0.76 times r²SCAN+rVV10's, and σ² goes as the inverse square root of that ratio when cold and as its inverse when hot.
For these phonons DFT's structure of S5 was relaxed afresh in PET-MAD, which changed it by 11.3% in volume and up to 0.65 Å in an atom's place. The phonons are those of the result, which can differ from the search's structure too.
With the force constants interpolated between the supercell's own wave vectors, S5 has imaginary modes down to 0.18i THz, which are left out of any sum that meets them. At q = (−1/3, −1/12, −1/4) in the conventional cell's reciprocal axes, interpolation gives 0.17i THz, and a supercell that holds that wave vector gives 0.44 THz. So that mode is an artefact of the interpolation.
In S5 52% of the rms force at 100 K isn't harmonic, so its values at that temperature and above are rough.
The list of Fr–Fr contacts stops at a gap after 4.629 Å. The next, at 5.157 Å, is still a close one, so the count doesn't give the coordination number.
No neutron scattering length is tabulated for Fr in pymatgen, so no G(r) is given for neutrons.

Potential
The potential here is PET-MAD (pet-mad-s v1.6.0), an open one that learned r²SCAN and covers these elements. It has no spin–orbit coupling, and no bar covers that. Fr is given a mass of 223.02, and the heat and damage of radioactive decay are left out.

Wall time and hardware
The phonons and the pair distributions, in PET-MAD, for S5 (48 atoms in the cell): 191 s on 60 CPU cores, of which the potential used 32.
